# Local structure and the atoms' vibrations: Ba3Ta4Ga13, polymorph F1-4

Ba3Ta4Ga13 is treated as an alloy, with no charges.

Local structure and the atoms' vibrations of polymorph F1-4: near contacts, from the learned potential's harmonic phonons
| Pair | Contacts in the primitive cell | Mean length (Å) | Static variance (Å²) | Thermal σ² at 20 K (Å²) | At 300 K | Range of lengths (Å) | Range of σ² at 300 K |
| --- | --- | --- | --- | --- | --- | --- | --- |
| Ga–Ga | 63 | 2.799 | 0.0346 | 0.0036 | 0.0139 | 2.544 to 3.298 | 0.0068 to 0.0311 |
| Ba–Ga | 75 | 3.480 | 0.0080 | 0.0033 | 0.0145 | 3.263 to 3.681 | 0.0093 to 0.0199 |
| Ta–Ga | 51 | 2.843 | 0.0107 | 0.0022 | 0.0073 | 2.662 to 3.138 | 0.0040 to 0.0142 |
| Ta–Ta | 25 | 2.998 | 0.0602 | 0.0015 | 0.0059 | 2.765 to 3.527 | 0.0034 to 0.0105 |

The atoms' vibrations in F1-4, where β is the reduced partition function ratio for a nominal isotope one unit heavier than the element's mean mass
| Element | Kinetic energy at 300 K (meV) | Mean force constant (N/m) | 1000 ln β per mass unit at 300 K | At 600 K |
| --- | --- | --- | --- | --- |
| Ga | 40.23 | 81 | 0.80 | 0.20 |
| Ba | 39.43 | 71 | 0.18 | 0.05 |
| Ta | 40.14 | 198 | 0.29 | 0.07 |

Limits and warnings
The motion is harmonic, so the peaks are symmetric. These values have no error bar of their own.
The Ga–Ga shell has no clear end, as the next distance after 3.298 Å is 3.447 Å.

Wall time and hardware
The phonons, the pair distributions and the neutron spectra together, in the learned potential, for F1-4 (40 atoms in the cell): 59 s on one H100 and 20 CPU cores, both shared with up to five other calculations.
